# A search for the first reaction for S1: Zn3Ag2As2O9

Its self-consistent runs, the preliminary ones and those for corrections included. Energies and band edges depend on the cutoff and k-points, and different programs and functionals share no zero
| Program | Functional | Cutoff (eV) | Cell | Å³/atom | k-points | Energy (eV) | Pressure (GPa) | Largest force (eV/Å) |
| --- | --- | --- | --- | --- | --- | --- | --- | --- |
| VASP | r2scan+rvv10 (spin) | 500 | Ag6As2O8 | 14.515 | 4 | −199.39619 |  | 0.0797 |
| VASP | r2scan+rvv10 | 600 | Ag6As2O8 | 14.196 | 4 | −199.52522 | 0.134 | 0.0047 |
| VASP | r2scan+rvv10 | 600 | Ag6As2O8 | 14.210 | 6 | −199.52574 | 0.003 | 0.0017 |
| VASP | r2scan+rvv10 (spin) | 500 | Ag6As2O8 | 14.210 | 8 | −199.41858 |  | 0.0093 |
| VASP | r2scan+rvv10 | 500 | Ag6As2O8 | 14.210 | 8 | −199.41859 |  | 0.0124 |
| VASP | r2scan+rvv10 (spin) | 500 | Ag6As2O8 | 14.210 | 12 | −199.41859 |  | 0.0127 |
| VASP | r2scan+rvv10 (spin) | 500 | Ag12As4O16 | 14.210 | 6 | −398.84770 |  | 0.0114 |
| VASP | r2scan+rvv10 | 600 | Ag6As2O8 | 14.210 | 19 | −199.52920 | −0.017 | 0.0197 |
| VASP | r2scan+rvv10 (spin) | 500 | Zn14As4O24 | 10.657 | 6 | −382.31754 |  | 0.1381 |
| VASP | r2scan+rvv10 | 600 | Zn14As4O24 | 10.598 | 4 | −382.26861 | 0.035 | 0.0148 |
| VASP | r2scan+rvv10 | 600 | Zn14As4O24 | 10.598 | 15 | −382.29069 | −0.012 | 0.0135 |
| VASP | r2scan+rvv10 (spin) | 500 | Zn12As8O32 | 12.396 | 6 | −481.56793 |  | 0.1801 |
| VASP | r2scan+rvv10 | 600 | Zn12As8O32 | 12.153 | 4 | −481.65934 | 0.013 | 0.0164 |
| VASP | r2scan+rvv10 | 600 | Zn12As8O32 | 12.153 | 14 | −481.66841 | 0.003 | 0.0172 |
| VASP | r2scan+rvv10 | 600 | C1O2 | 650.000 | 1 | −25.19198 | −0.000 | 0.0070 |
| VASP | r2scan+rvv10 | 600 | C1O2 | 650.000 | 1 | −25.19197 | −0.000 | 0.0072 |
| VASP | r2scan+rvv10 (spin) | 500 | C4O8 | 17.268 | 4 | −101.83379 |  | 0.3835 |
| VASP | r2scan+rvv10 | 600 | C4O8 | 13.412 | 4 | −102.13508 | −0.073 | 0.0234 |
| VASP | r2scan+rvv10 | 600 | C4O8 | 13.446 | 4 | −102.13466 | −0.009 | 0.0005 |
| VASP | r2scan+rvv10 | 600 | C4O8 | 13.446 | 15 | −102.13500 | −0.185 | 0.0004 |
| VASP | r2scan+rvv10 (spin) | 500 | C4O8 | 14.733 | 6 | −102.00402 |  | 0.3249 |
| VASP | r2scan+rvv10 | 600 | C4O8 | 13.441 | 4 | −102.13432 | −0.038 | 0.0099 |
| VASP | r2scan+rvv10 | 600 | C4O8 | 13.441 | 15 | −102.13514 | −0.208 | 0.0097 |
| VASP | r2scan+rvv10 (spin) | 500 | C2O4 | 14.759 | 18 | −50.96311 |  | 0.3321 |
| VASP | r2scan+rvv10 | 600 | C2O4 | 13.429 | 15 | −51.01568 | −0.078 | 0.0307 |
| VASP | r2scan+rvv10 | 600 | C2O4 | 13.429 | 60 | −51.01582 | −0.232 | 0.0301 |
| VASP | r2scan+rvv10 (spin) | 500 | Zn2C2O6 | 9.345 | 13 | −87.47356 |  | 0.1089 |
| VASP | r2scan+rvv10 | 600 | Zn2C2O6 | 9.238 | 10 | −87.49467 | 0.017 | 0.0009 |
| VASP | r2scan+rvv10 | 600 | Zn2C2O6 | 9.238 | 32 | −87.49446 | −0.023 | 0.0006 |
| VASP | r2scan+rvv10 (spin) | 500 | As2Ag6O8 | 14.732 | 9 | −199.50221 |  | 0.1117 |
| VASP | r2scan+rvv10 | 600 | As2Ag6O8 | 14.356 | 9 | −199.64549 | −0.007 | 0.0166 |
| VASP | r2scan+rvv10 | 600 | As2Ag6O8 | 14.356 | 40 | −199.64598 | −0.014 | 0.0213 |
| VASP | r2scan+rvv10 | 600 | As2Ag6O8 | 14.356 | 34 | −199.64619 | −0.012 | 0.0212 |
| VASP | r2scan+rvv10 (spin) | 500 | Zn16As8O36 | 12.069 | 5 | −552.01612 |  | 0.4386 |
| VASP | r2scan+rvv10 | 600 | Zn16As8O36 | 11.806 | 4 | −552.16729 | −0.113 | 0.0304 |
| VASP | r2scan+rvv10 | 600 | Zn16As8O36 | 11.806 | 14 | −552.17937 | −0.109 | 0.0305 |
